# Self-consistent phonons for KCrO2: K3CrB2O6

Its self-consistent runs, the preliminary ones and those for corrections included. Energies and band edges depend on the cutoff and k-points, and different programs and functionals share no zero. A gap that is reported also takes in k-points off these meshes
| Program | Functional | Cutoff (eV) | Cell | Å³/atom | k-points | Energy (eV) | Band edges on its mesh (eV) | Pressure (GPa) | Largest force (eV/Å) |
| --- | --- | --- | --- | --- | --- | --- | --- | --- | --- |
| Our DFT code | r2scan+rvv10 (spin) | 500 | K8Cr8O16 | 11.855 | 12 | −48510.10126 | 10.4735 13.3502 | −0.551 | 0.1116 |
| Our DFT code | r2scan+rvv10 (spin) | 500 | K8Cr8O16 | 11.785 | 12 | −48510.13462 | 10.5757 13.4698 | −0.004 | 0.0093 |
| Our DFT code | r2scan+rvv10 (spin) | 500 | K8Cr8O16 | 11.785 | 28 | −48510.13469 | 10.5784 13.4698 | −0.004 | 0.0093 |
| Our DFT code | r2scan+rvv10 (spin) | 500 | K8Cr8O16 | 11.785 | 8 | −48510.13464 | 10.5566 13.5332 | −0.004 | 0.0093 |
| Our DFT code | r2scan+rvv10 (spin) | 500 | K16Cr16O32 | 12.131 | 4 | −97012.38360 | 10.5172 12.5635 | −0.509 | 3.8220 |
| Our DFT code | r2scan+rvv10 (spin) | 500 | K16Cr16O32 | 12.131 | 4 | −97013.25405 | 10.3910 12.4602 | −1.341 | 3.0154 |
| Our DFT code | r2scan+rvv10 (spin) | 500 | K16Cr16O32 | 12.131 | 4 | −97013.77441 | 10.3848 12.2963 | −2.105 | 4.6571 |
| Our DFT code | r2scan+rvv10 (spin) | 500 | K16Cr16O32 | 12.131 | 4 | −97012.90003 | 10.4947 12.1793 | −0.483 | 3.3535 |
| Our DFT code | r2scan+rvv10 (spin) | 500 | K16Cr16O32 | 12.131 | 4 | −97012.80953 | 10.4420 12.5899 | −0.248 | 3.5031 |
| Our DFT code | r2scan+rvv10 (spin) | 500 | K16Cr16O32 | 12.131 | 4 | −97013.15926 | 10.4360 12.2106 | −2.058 | 3.7131 |
| Our DFT code | r2scan+rvv10 (spin) | 500 | K16Cr16O32 | 12.131 | 4 | −97014.09779 | 10.5303 12.8041 | 0.006 | 2.8075 |
| Our DFT code | r2scan+rvv10 (spin) | 500 | K16Cr16O32 | 12.131 | 4 | −97014.70640 | 10.6409 12.7237 | −0.485 | 3.3728 |
| Our DFT code | r2scan+rvv10 (spin) | 500 | K16Cr16O32 | 12.131 | 4 | −97011.87554 | 10.6860 12.1601 | −0.209 | 4.2970 |
| Our DFT code | r2scan+rvv10 (spin) | 500 | K16Cr16O32 | 12.131 | 4 | −97013.16538 | 10.2898 12.3370 | −2.560 | 2.9129 |
| Our DFT code | r2scan+rvv10 (spin) | 500 | K16Cr16O32 | 12.131 | 4 | −97013.31847 | 10.5177 12.5360 | −0.932 | 3.5916 |
| Our DFT code | r2scan+rvv10 (spin) | 500 | K16Cr16O32 | 12.131 | 4 | −97013.02198 | 10.6595 12.2603 | −0.252 | 3.0213 |
| Our DFT code | r2scan+rvv10 (spin) | 500 | K16Cr16O32 | 12.131 | 4 | −97012.76389 | 10.6623 12.1316 | −0.752 | 3.8633 |
| Our DFT code | r2scan+rvv10 (spin) | 500 | K16Cr16O32 | 12.131 | 4 | −97012.54181 | 10.7472 12.5092 | −0.303 | 4.3013 |
